# Optical properties: Li4Fe2SnBr14, polymorph S270

The nominal charges in Li4Fe2SnBr14 are Li +1, Fe +3, Sn +4 and Br -1.

Optical properties of Li4Fe2SnBr14 in polymorph S270
Structure: S270 (P1), 21 atoms
Spins: parallel, as relaxed; U − J: Fe 2.2 eV, as calculated in VASP for this composition, chosen within the range tried to match HSE06's moment
Method: independent electrons in r²SCAN+rVV10+U, shifted by 0.76 eV to HSE06's gap
Left out: excitons, local fields (not in the ±; a field response has them), transitions that need a phonon, spin–orbit coupling in the spectrum, bands over 30 eV up, transitions within an open shell
Not in the ±: the shift gives a least direct gap of 2.85 eV, above HSE06's own 2.79 at its few points (S270 (P1))


VASP, static dielectric tensor before the shift
     E(ev)        X           Y           Z          XY          YZ          ZX
    0.000000    4.084973    4.267740    4.244301   -0.029309   -0.028894    0.093898

VASP, HSE06's levels at the band edges (eV)
 spin component 1
 k-point     1 :       0.0000    0.0000    0.0000
  band No.  band energies     occupation
     82      -0.8280      1.00000
     83      -0.6852      1.00000
     84       2.3232      0.00000
     85       5.3985      0.00000
 spin component 2
 k-point     3 :       0.0000    0.5000    0.0000
  band No.  band energies     occupation
     72      -0.9442      1.00000
     73      -0.7423      1.00000
     74       2.0486      0.00000
     75       2.1366      0.00000

Direct transitions in r²SCAN+rVV10+U, with oscillator strengths f along x, y, z
lowest: 2.097 eV at (0, 0.5, 0) in spin 2, (Br p 95%) → (Fe d 87%), f = 0.0060, 0.0089, 0.0406
lowest with f ≥ 0.05: 2.197 eV at (0, 0.5, 0) in spin 2, (Br p 95%) → (Fe d 81% and Br p 16%), f = 0.0014, 0.0925, 0.0050

First and highest prominent peaks of the mean ε₂ below 13 eV
3.44 eV: 2.96, Br p → Fe d 66% and Br p → Br p 21%
7.98 eV: 3.79, Br p → Sn p 38% and Br p → Br p 24%
10.40 eV: 5.26, Br p → Br d 32% and Br p → Br p 25%

Gap within each spin, in r²SCAN+U and in HSE06, both at 500 eV on a 2×2×1 mesh plus the band edges' points, with no rVV10 (eV)
spin 1: 2.19, 2.91
spin 2: 2.10, 2.79

Highest prominent peak of the loss function below 25 eV
22.5 eV: 2.19

Colour of daylight after 10 µm (CIELAB)
after the shift: L* 100, a* -5, b* 10
with no shift: L* 57, a* 80, b* 98

Values (± is the change between k-meshes, and at least the last digit; the spectrum's two meshes share their count along a₃)
Gap in r²SCAN+rVV10+U (eV): 1.98
Gap in HSE06 (eV): 2.73 ± 0.16
Least direct gap after the shift (eV): 2.85 ± 0.16
Gap in HSE06 with r²SCAN+U's spin–orbit change (eV): 2.64 ± 0.16
Mean electronic permittivity after the shift: 3.85 ± 0.06
Most that the missing bands could add to it, by the sum rule: 0.09
Mean permittivity with no shift: 4.20
Mean index at 589 nm: 2.069 ± 0.029
Birefringence at 589 nm without local fields: 0.078 ± 0.006
Abbe number: 9 ± 2
Energy at which absorption first reaches 1 per µm (eV): 2.94 ± 0.16
Absorption 0.5 eV above the least direct gap (1/µm): 21.9 ± 1.1
Ideal solar efficiency of a 500 nm film (%): 5.0 ± 1.6
Solar limit of a perfect absorber with the same gap (%): 8.2 ± 2.3

Wall time and hardware
r²SCAN+rVV10+U, self-consistent (for the spectrum), in VASP at 600 eV, 21 atoms of S270 (P1), 20 k-points, 105 bands: 586 s on 60 CPU cores (Intel(R) Xeon(R) Processor)
r²SCAN+rVV10+U, dielectric function at the held density (for the spectrum), in VASP at 600 eV, 21 atoms of S270 (P1), 8 k-points, 270 bands: 151 s on 60 CPU cores (Intel(R) Xeon(R) Processor)
r²SCAN+rVV10+U, dielectric function at the held density (for the spectrum), in VASP at 600 eV, 21 atoms of S270 (P1), 20 k-points, 300 bands: 907 s on 60 CPU cores (Intel(R) Xeon(R) Processor)
r²SCAN+rVV10+U, dipoles at single k-points at the held density (for the spectrum), in VASP at 600 eV, 21 atoms of S270 (P1), 3 k-points, 120 bands: 112 s on 60 CPU cores (Intel(R) Xeon(R) Processor)
r²SCAN+U and then HSE06, in VASP at 500 eV, 21 atoms of S270 (P1): 9 min in all on a machine of 60 CPU cores
r²SCAN+U and then HSE06, on the second mesh, in VASP at 500 eV, 21 atoms of S270 (P1): 3 min in all on a machine of 60 CPU cores
r²SCAN+U, self-consistent (for the spin–orbit change), in VASP at 500 eV, 21 atoms of S270 (P1), 4 k-points, 105 bands: 66 s on 60 CPU cores (Intel(R) Xeon(R) Processor)
r²SCAN+U, continued with the band edges' points (for the spin–orbit change), in VASP at 500 eV, 21 atoms of S270 (P1), 4 k-points, 105 bands: 46 s on 60 CPU cores (Intel(R) Xeon(R) Processor)
Rough PBE+U steps, only to start the orbitals of spinors (for the spin–orbit change), in VASP at 500 eV, 21 atoms of S270 (P1), 4 k-points, 210 bands: 59 s on 60 CPU cores (Intel(R) Xeon(R) Processor)
r²SCAN+U with spin–orbit coupling, self-consistent (for the spin–orbit change), in VASP at 500 eV, 21 atoms of S270 (P1), 4 k-points, 210 bands: 322 s on 60 CPU cores (Intel(R) Xeon(R) Processor)
r²SCAN+U with spin–orbit coupling, continued with the band edges' points (for the spin–orbit change), in VASP at 500 eV, 21 atoms of S270 (P1), 4 k-points, 210 bands: 217 s on 60 CPU cores (Intel(R) Xeon(R) Processor)

Further known sources of error: the limited number of empty bands.
